# The sliding calculation for S1: Tb2H5Cl

Its self-consistent runs
| Program | Functional | Cutoff (eV) | Cell | Å³/atom | k-points | Energy (eV) | Pressure (GPa) | Largest force (eV/Å) |
| --- | --- | --- | --- | --- | --- | --- | --- | --- |
| VASP | r2scan+rvv10 (4f in the core) | 600 | Tb12H30Cl6 | 12.036 | 38 | −561.13666 | −0.122 | 0.0286 |
| VASP | r2scan+rvv10 (4f in the core) | 600 | Tb12H30Cl6 | 12.103 | 38 | −560.97173 | −0.025 | 0.1723 |
| VASP | r2scan+rvv10 (4f in the core) | 600 | Tb12H30Cl6 | 12.147 | 38 | −561.12446 | −0.172 | 0.0523 |
| VASP | r2scan+rvv10 (4f in the core) | 600 | Tb12H30Cl6 | 12.292 | 38 | −561.02082 | −0.102 | 0.0433 |
| VASP | r2scan+rvv10 (4f in the core) | 600 | Tb12H30Cl6 | 12.103 | 38 | −560.97516 | −0.004 | 0.1691 |
| VASP | r2scan+rvv10 (4f in the core) | 600 | Tb12H30Cl6 | 12.292 | 38 | −561.02221 | −0.138 | 0.0425 |
| VASP | r2scan+rvv10 (4f in the core) | 600 | Tb12H30Cl6 | 12.103 | 38 | −560.97481 | −0.006 | 0.1723 |
| VASP | r2scan+rvv10 (4f in the core) | 600 | Tb12H30Cl6 | 12.289 | 38 | −561.02205 | −0.136 | 0.0432 |
| VASP | r2scan+rvv10 (4f in the core) | 600 | Tb12H30Cl6 | 12.066 | 38 | −561.08022 | −0.082 | 0.0733 |
| VASP | r2scan+rvv10 (4f in the core) | 600 | Tb12H30Cl6 | 12.147 | 38 | −561.08654 | −0.132 | 0.0365 |
| VASP | r2scan+rvv10 (4f in the core) | 600 | Tb12H30Cl6 | 12.139 | 38 | −560.86066 | 0.049 | 0.2444 |
| VASP | r2scan+rvv10 (4f in the core) | 600 | Tb12H30Cl6 | 12.405 | 38 | −560.97347 | −0.108 | 0.0287 |
| VASP | r2scan+rvv10 (4f in the core) | 600 | Tb12H30Cl6 | 12.066 | 38 | −561.11060 | −0.108 | 0.0384 |
| VASP | r2scan+rvv10 (4f in the core) | 600 | Tb12H30Cl6 | 12.100 | 38 | −561.11152 | −0.128 | 0.0280 |
| VASP | r2scan+rvv10 (4f in the core) | 600 | Tb12H30Cl6 | 12.066 | 38 | −561.09828 | −0.097 | 0.0293 |
| VASP | r2scan+rvv10 (4f in the core) | 600 | Tb12H30Cl6 | 12.120 | 38 | −561.10078 | −0.130 | 0.0291 |
| VASP | r2scan+rvv10 (4f in the core) | 600 | Tb12H30Cl6 | 12.088 | 38 | −561.01046 | −0.033 | 0.1487 |
| VASP | r2scan+rvv10 (4f in the core) | 600 | Tb12H30Cl6 | 12.242 | 38 | −561.04126 | −0.136 | 0.0492 |
| VASP | r2scan+rvv10 (4f in the core) | 600 | Tb12H30Cl6 | 12.132 | 38 | −560.89399 | 0.027 | 0.2291 |
| VASP | r2scan+rvv10 (4f in the core) | 600 | Tb12H30Cl6 | 12.375 | 38 | −560.98520 | −0.136 | 0.0321 |
| VASP | r2scan+rvv10 (4f in the core) | 600 | Tb12H30Cl6 | 12.113 | 38 | −561.12868 | −0.151 | 0.0361 |
| VASP | r2scan+rvv10 (4f in the core) | 600 | Tb12H30Cl6 | 12.055 | 38 | −561.13254 | −0.121 | 0.0276 |
| VASP | r2scan+rvv10 (4f in the core) | 600 | Tb12H30Cl6 | 12.113 | 38 | −561.12816 | −0.151 | 0.0361 |
| VASP | r2scan+rvv10 (4f in the core) | 600 | Tb12H30Cl6 | 12.056 | 38 | −561.13185 | −0.121 | 0.0277 |
| VASP | r2scan+rvv10 (4f in the core) | 600 | Tb12H30Cl6 | 12.113 | 38 | −561.12920 | −0.151 | 0.0371 |
| VASP | r2scan+rvv10 (4f in the core) | 600 | Tb12H30Cl6 | 12.053 | 38 | −561.13273 | −0.120 | 0.0274 |
| VASP | r2scan+rvv10 (4f in the core) | 600 | Tb12H30Cl6 | 12.138 | 38 | −561.09602 | −0.136 | 0.0283 |
| VASP | r2scan+rvv10 (4f in the core) | 600 | Tb12H30Cl6 | 12.443 | 38 | −560.95779 | −0.107 | 0.0283 |
